# A search for the first reaction for F3-1: Mn3VSb3O13

Its self-consistent runs, the preliminary ones and those for corrections included. Energies and band edges depend on the cutoff and k-points, and different programs and functionals share no zero
| Program | Functional | Cutoff (eV) | Cell | Å³/atom | k-points | Energy (eV) | Pressure (GPa) | Largest force (eV/Å) |
| --- | --- | --- | --- | --- | --- | --- | --- | --- |
| VASP | r2scan+rvv10 (spin) | 500 | Sb8O12 | 16.799 | 8 | −300.57748 |  | 0.0782 |
| VASP | r2scan+rvv10 | 600 | Sb8O12 | 16.336 | 6 | −300.61835 | 0.066 | 0.0153 |
| VASP | r2scan+rvv10 | 600 | Sb8O12 | 16.336 | 18 | −300.62714 | 0.069 | 0.0147 |
| VASP | r2scan+rvv10 (spin) | 500 | Mn1Sb1O4 | 11.385 | 20 | −75.43772 |  | 0.0082 |
| VASP | r2scan+rvv10 (spin) | 600 | Mn1Sb1O4 | 11.268 | 20 | −75.45444 | 0.085 | 0.0106 |
| VASP | r2scan+rvv10 (spin) | 600 | Mn1Sb1O4 | 11.268 | 76 | −75.45512 | 0.079 | 0.0096 |
| VASP | r2scan+rvv10 (spin) | 500 | Mn2Sb2O8 | 11.268 | 20 | −150.98537 |  | 0.0903 |
| VASP | r2scan+rvv10 (spin) | 500 | Mn1Sb1O4 | 11.268 | 33 | −75.44542 |  | 0.0258 |
| VASP | r2scan+rvv10 (spin) | 500 | Mn2Sb2O8 | 11.268 | 18 | −151.00180 |  | 0.0720 |
| VASP | r2scan+rvv10 (spin) | 500 | Mn2Sb2O8 | 11.268 | 24 | −151.01637 |  | 0.0949 |
| VASP | r2scan+rvv10 (spin) | 500 | Mn2Sb2O8 | 11.268 | 23 | −150.90159 |  | 0.0298 |
| VASP | r2scan+rvv10 (spin) | 600 | Mn2Sb2O8 | 11.268 | 48 | −151.03919 | −0.415 | 0.1113 |
| VASP | r2scan+rvv10 (spin) | 500 | Mn2V2O7 | 12.432 | 14 | −131.02337 |  | 0.3138 |
| VASP | r2scan+rvv10 (spin) | 600 | Mn2V2O7 | 12.250 | 14 | −131.12688 | 0.186 | 0.0120 |
| VASP | r2scan+rvv10 (spin) | 600 | Mn2V2O7 | 12.250 | 60 | −131.12570 | 0.052 | 0.0187 |
| VASP | r2scan+rvv10 (spin) | 500 | Mn2V2O7 | 12.250 | 24 | −131.06689 |  | 0.0190 |
| VASP | r2scan+rvv10 (spin) | 500 | Mn2V2O7 | 12.250 | 24 | −131.06689 |  | 0.0192 |
| VASP | r2scan+rvv10 (spin) | 500 | Mn2V2O7 | 12.250 | 24 | −131.00932 |  | 0.2142 |
| VASP | r2scan+rvv10 (spin) | 500 | Mn4V4O14 | 12.250 | 14 | −262.10076 |  | 0.1362 |
| VASP | r2scan+rvv10 (spin) | 500 | Mn2V2O7 | 12.250 | 28 | −131.06632 |  | 0.0201 |
| VASP | r2scan+rvv10 (spin) | 500 | Mn4V4O14 | 12.250 | 15 | −262.13388 |  | 0.0775 |
| VASP | r2scan+rvv10 (spin) | 500 | Mn4V4O14 | 12.250 | 28 | −262.04773 |  | 0.2030 |
| VASP | r2scan+rvv10 (spin) | 500 | Mn2V2O7 | 12.250 | 34 | −131.06693 |  | 0.0201 |
| VASP | r2scan+rvv10 (spin) | 600 | Mn2V2O7 | 12.250 | 46 | −131.12564 | 0.057 | 0.0187 |
| VASP | r2scan+rvv10 (spin) | 500 | Mn16O24 | 10.415 | 4 | −453.12808 |  | 4.1524 |
| VASP | r2scan+rvv10 (spin) | 600 | Mn16O24 | 10.373 | 4 | −480.54114 | −0.032 | 0.0268 |
| VASP | r2scan+rvv10 (spin) | 500 | Mn16O24 | 10.373 | 7 | −478.94513 |  | 0.3859 |
| VASP | r2scan+rvv10 (spin) | 500 | Mn16O24 | 10.373 | 7 | −480.37060 |  | 0.0351 |
| VASP | r2scan+rvv10 (spin) | 500 | Mn16O24 | 10.373 | 14 | −479.34909 |  | 0.3764 |
| VASP | r2scan+rvv10 (spin) | 600 | Mn16O24 | 10.337 | 10 | −479.95910 | 0.029 | 0.0285 |
| VASP | r2scan+rvv10 (spin) | 600 | Mn16O24 | 10.373 | 11 | −480.52869 | −0.046 | 0.0258 |
| VASP | r2scan+rvv10 (spin) | 600 | Mn16O24 | 10.337 | 21 | −479.95961 | 0.055 | 0.0287 |
| VASP | r2scan+rvv10 (spin) | 500 | Sb4O8 | 12.907 | 13 | −166.10136 |  | 0.0462 |
| VASP | r2scan+rvv10 | 600 | Sb4O8 | 12.715 | 12 | −166.12668 | −0.070 | 0.0112 |
| VASP | r2scan+rvv10 | 600 | Sb4O8 | 12.715 | 42 | −166.12363 | −0.074 | 0.0109 |
| VASP | r2scan+rvv10 (spin) | 500 | Mn2Sb2O8 | 10.915 | 9 | −150.97818 |  | 0.1347 |
| VASP | r2scan+rvv10 (spin) | 600 | Mn2Sb2O8 | 10.947 | 13 | −150.99201 | −0.103 | 0.0242 |
| VASP | r2scan+rvv10 (spin) | 500 | Mn2Sb2O8 | 10.947 | 18 | −150.56889 |  | 1.1502 |
| VASP | r2scan+rvv10 (spin) | 500 | Mn2Sb2O8 | 10.947 | 18 | −150.99429 |  | 0.0436 |
| VASP | r2scan+rvv10 (spin) | 500 | Mn4Sb4O16 | 10.947 | 18 | −301.52379 |  | 0.6060 |
| VASP | r2scan+rvv10 (spin) | 500 | Mn2Sb2O8 | 10.947 | 17 | −150.99310 |  | 0.0351 |
| VASP | r2scan+rvv10 (spin) | 600 | Mn2Sb2O8 | 10.815 | 13 | −150.86780 | 0.138 | 0.0282 |
| VASP | r2scan+rvv10 (spin) | 600 | Mn2Sb2O8 | 10.815 | 27 | −150.86870 | 0.131 | 0.0281 |
| VASP | r2scan+rvv10 (spin) | 600 | Mn2Sb2O8 | 10.947 | 40 | −151.00157 | −0.144 | 0.0221 |
| VASP | r2scan+rvv10 (spin) | 500 | V2Sb2O8 | 11.020 | 9 | −154.03402 |  | 0.2259 |
| VASP | r2scan+rvv10 (spin) | 600 | V2Sb2O8 | 10.955 | 13 | −154.05924 | 0.035 | 0.0255 |
| VASP | r2scan+rvv10 | 500 | V2Sb2O8 | 10.955 | 18 | −151.66959 |  | 0.8579 |
| VASP | r2scan+rvv10 (spin) | 500 | V2Sb2O8 | 10.955 | 18 | −154.03901 |  | 0.0237 |
| VASP | r2scan+rvv10 (spin) | 500 | V2Sb2O8 | 10.955 | 18 | −153.95929 |  | 0.1865 |
| VASP | r2scan+rvv10 (spin) | 500 | V4Sb4O16 | 10.955 | 18 | −307.96822 |  | 0.2200 |
| VASP | r2scan+rvv10 (spin) | 500 | V2Sb2O8 | 10.955 | 17 | −154.04298 |  | 0.0250 |
| VASP | r2scan+rvv10 (spin) | 600 | V2Sb2O8 | 10.955 | 40 | −154.05947 | −0.041 | 0.0223 |
| VASP | r2scan+rvv10 (spin) | 500 | Sb8O12 | 18.829 | 3 | −300.31482 |  | 0.0093 |
| VASP | r2scan+rvv10 | 600 | Sb8O12 | 17.179 | 3 | −300.48151 | −0.012 | 0.0021 |
| VASP | r2scan+rvv10 | 600 | Sb8O12 | 17.179 | 8 | −300.53162 | −0.084 | 0.0151 |
| VASP | r2scan+rvv10 (spin) | 500 | Mn1V2O6 | 11.098 | 20 | −104.80674 |  | 0.4331 |
| VASP | r2scan+rvv10 (spin) | 600 | Mn1V2O6 | 10.889 | 20 | −104.87762 | −0.077 | 0.0401 |
| VASP | r2scan+rvv10 (spin) | 600 | Mn1V2O6 | 10.889 | 73 | −104.87799 | −0.087 | 0.0381 |
| VASP | r2scan+rvv10 (spin) | 500 | Mn2V4O12 | 10.889 | 26 | −209.62238 |  | 0.1167 |
| VASP | r2scan+rvv10 (spin) | 500 | Mn1V2O6 | 10.889 | 31 | −104.83206 |  | 0.0490 |
| VASP | r2scan+rvv10 (spin) | 500 | Mn1V2O6 | 10.889 | 31 | −104.83289 |  | 0.0458 |
| VASP | r2scan+rvv10 (spin) | 500 | Mn2V4O12 | 10.889 | 18 | −209.64998 |  | 0.0824 |
| VASP | r2scan+rvv10 (spin) | 500 | Mn2V4O12 | 10.889 | 20 | −209.66748 |  | 0.0397 |
| VASP | r2scan+rvv10 (spin) | 500 | Mn1V2O6 | 10.889 | 35 | −104.83221 |  | 0.0496 |
| VASP | r2scan+rvv10 (spin) | 600 | Mn1V2O6 | 10.889 | 69 | −104.87790 | −0.083 | 0.0387 |
| VASP | r2scan+rvv10 (spin) | 500 | Mn4Sb2O12 | 10.408 | 9 | −218.63509 |  | 0.2205 |
| VASP | r2scan+rvv10 (spin) | 600 | Mn4Sb2O12 | 10.350 | 9 | −218.71594 | 0.019 | 0.0036 |
| VASP | r2scan+rvv10 (spin) | 600 | Mn4Sb2O12 | 10.347 | 12 | −218.73055 | −0.034 | 0.0065 |
| VASP | r2scan+rvv10 (spin) | 600 | Mn4Sb2O12 | 10.347 | 24 | −218.72486 | 0.058 | 0.0076 |
| VASP | r2scan+rvv10 (spin) | 500 | Mn4Sb2O12 | 10.347 | 15 | −218.14464 |  | 0.4379 |
| VASP | r2scan+rvv10 (spin) | 500 | Mn4Sb2O12 | 10.347 | 15 | −218.66238 |  | 0.0190 |
| VASP | r2scan+rvv10 (spin) | 500 | Mn4Sb2O12 | 10.347 | 15 | −218.55679 |  | 0.1729 |
| VASP | r2scan+rvv10 (spin) | 500 | Mn8Sb4O24 | 10.347 | 14 | −436.83499 |  | 0.3210 |
| VASP | r2scan+rvv10 (spin) | 500 | Mn8Sb4O24 | 10.347 | 14 | −436.77485 |  | 0.2537 |
| VASP | r2scan+rvv10 (spin) | 600 | Mn4Sb2O12 | 10.347 | 40 | −218.72420 | −0.077 | 0.0087 |
| VASP | r2scan+rvv10 (spin) | 500 | V4Sb2O12 | 10.528 | 9 | −224.87856 |  | 0.2092 |
| VASP | r2scan+rvv10 (spin) | 600 | V4Sb2O12 | 10.492 | 12 | −224.97390 | −0.068 | 0.0259 |
| VASP | r2scan+rvv10 | 500 | V4Sb2O12 | 10.492 | 15 | −221.99302 |  | 0.6676 |
| VASP | r2scan+rvv10 (spin) | 500 | V4Sb2O12 | 10.492 | 15 | −224.90141 |  | 0.0548 |
| VASP | r2scan+rvv10 (spin) | 500 | V4Sb2O12 | 10.492 | 15 | −224.71188 |  | 0.3414 |
| VASP | r2scan+rvv10 (spin) | 500 | V4Sb2O12 | 10.492 | 15 | −224.87965 |  | 0.2499 |
| VASP | r2scan+rvv10 (spin) | 500 | V8Sb4O24 | 10.492 | 14 | −449.60828 |  | 0.1719 |
| VASP | r2scan+rvv10 (spin) | 600 | V4Sb2O12 | 10.489 | 12 | −224.96831 | 0.025 | 0.0093 |
| VASP | r2scan+rvv10 (spin) | 600 | V4Sb2O12 | 10.489 | 32 | −224.97182 | −0.031 | 0.0118 |
